# Powder patterns and thermal motion: PoGeO3, polymorph S3

DFT here is VASP in r²SCAN+rVV10.

The nominal charges in PoGeO3 are Po +2, Ge +4 and O -2.

Conventional cell of polymorph S3 at 300 K, from DFT's static cell and PET-MAD's expansion by zero-point and thermal motion together
| Space group | a (Å) | b | c | α (°) | β | γ |
| --- | --- | --- | --- | --- | --- | --- |
| P1 | 5.089 | 11.702 | 17.806 | 82.9 | 82.0 | 86.4 |

Its highest X-ray peaks from 2θ = 3.1° to 70°, simulated for a wavelength of 1.5406 Å and lines 0.12° wide, each given by the reflection that adds the most at its top
| h k l | d (Å) | 2θ (°) | Peak's height (highest = 100) |
| --- | --- | --- | --- |
| 0 1 0 | 11.600 | 7.62 | 54 |
| 0 0 2 | 8.758 | 10.09 | 75 |
| −1 1 2 | 3.914 | 22.70 | 100 |
| 0 3 0 | 3.867 | 22.98 | 87 |
| −1 2 2 | 3.392 | 26.25 | 63 |
| 1 2 4 | 3.211 | 27.76 | 55 |

Mean square displacements in S3 at 300 K, in PET-MAD (Å²)
| O | Ge | Po |
| --- | --- | --- |
| 0.0191 | 0.0094 | 0.0138 |

Limits and warnings
Texture, absorption, anomalous scattering and diffuse scattering are left out.
The peaks' angles have no error bar, since PET-MAD's relaxed structure is too far from DFT's for their lines to be compared.
For these phonons DFT's structure of S3 was relaxed afresh in PET-MAD, which changed it by −2.4% in volume and up to 0.42 Å in an atom's place. Only the thermal motion and expansion come from the result, which can differ from the search's structure too.
No separate long-range electric term is added to the phonons, so the splitting of longitudinal from transverse optical modes is missing at Γ and rough near it.
No neutron scattering length is tabulated for Po in pymatgen, so there is no neutron pattern.

Potential
The potential here is PET-MAD (pet-mad-s v1.6.0), an open one that learned r²SCAN and covers these elements. It has no spin–orbit coupling, and no bar covers that. Po is given a mass of 208.98, and the heat and damage of radioactive decay are left out.
